# Optical properties: Mg5Sb4S2O9, polymorph F1

The nominal charges in Mg5Sb4S2O9 are Mg +2, Sb +3, S -2 and O -2.

Optical properties of Mg5Sb4S2O9 in polymorph F1
Structure: F1-1 (P1), 20 atoms, standing for 100% of the weight at 300 K
That share includes any other orderings that were assigned to it
Method: independent electrons in r²SCAN+rVV10, shifted by 0.68 eV to HSE06's gap
Left out: excitons, local fields (not in the ±; a field response has them), transitions that need a phonon, spin–orbit coupling in the spectrum, bands over 25 eV up
Not in the ±: the shift gives a least direct gap of 3.31 eV, above HSE06's own 3.27 at its few points (F1-1 (P1))


VASP, static dielectric tensor before the shift
     E(ev)        X           Y           Z          XY          YZ          ZX
    0.000000    4.339875    5.219856    4.219956    0.175498   -0.188194   -0.033572

VASP, HSE06's levels at the band edges (eV)
 k-point    15 :      -0.5000    0.5000    0.0000
  band No.  band energies     occupation
     67       2.0771      2.00000
     68       2.5612      2.00000
     69       5.8312      0.00000
     70       6.0636      0.00000
 k-point     3 :       0.5000    0.0000    0.0000
  band No.  band energies     occupation
     67       2.1528      2.00000
     68       2.4040      2.00000
     69       5.8097      0.00000
     70       6.3594      0.00000

Direct transitions in r²SCAN+rVV10, with oscillator strengths f along x, y, z
lowest: 2.633 eV at (0.5, 0.5, 0), (O p 37%, S p 31%, Sb s 16% and Sb p 11%) → (Sb p 47% and O p 30%), f = 0.0013, 0.1967, 0.0115

First and highest prominent peaks of the mean ε₂ below 13 eV
4.74 eV: 4.88, O p → Sb p 19% and S p → Sb p 16%
5.76 eV: 4.60, O p → Sb p 26% and O p → O p 13%

Colour of daylight after 10 µm (CIELAB)
after the shift: L* 100, a* 0, b* 0
with no shift: L* 99, a* -24, b* 64

Values (± is the change between k-meshes, and at least the last digit)
Gap in r²SCAN+rVV10 (eV): 2.57
Gap in HSE06 (eV): 3.25 ± 0.01
Least direct gap after the shift (eV): 3.31 ± 0.01
Gap in HSE06 with r²SCAN's spin–orbit change (eV): 3.24 ± 0.01
Mean electronic permittivity after the shift: 4.24 ± 0.01
Most that the missing bands could add to it, by the sum rule: 0.40
Mean permittivity with no shift: 4.59
Mean index at 589 nm: 2.154 ± 0.001
Birefringence at 589 nm without local fields: 0.286 ± 0.001
Abbe number: 14 ± 1
Energy at which absorption first reaches 1 per µm (eV): 3.41 ± 0.03
Absorption 0.5 eV above the least direct gap (1/µm): 9.9 ± 2.9
Exciton's radius in the hydrogen model (Å): 2.7 (under the model's least radius, 8; binding: no value)
Ideal solar efficiency of a 500 nm film (%): 1.6 ± 0.2
Solar limit of a perfect absorber with the same gap (%): 2.6 ± 0.1



Wall time and hardware
Rough PBE steps, only to start the orbitals (for the spectrum), in VASP at 600 eV, 20 atoms of F1-1 (P1), 23 k-points, 86 bands: 95 s on 16 CPU cores (AMD EPYC)
r²SCAN+rVV10, self-consistent (for the spectrum), in VASP at 600 eV, 20 atoms of F1-1 (P1), 23 k-points, 86 bands: 219 s on 16 CPU cores (AMD EPYC)
r²SCAN+rVV10, dielectric function at the held density (for the spectrum), in VASP at 600 eV, 20 atoms of F1-1 (P1), 19 k-points, 176 bands: 261 s on 16 CPU cores (AMD EPYC)
r²SCAN+rVV10, dielectric function at the held density (for the spectrum), in VASP at 600 eV, 20 atoms of F1-1 (P1), 52 k-points, 176 bands: 609 s on 16 CPU cores (AMD EPYC)
r²SCAN+rVV10, dipoles at single k-points at the held density (for the spectrum), in VASP at 600 eV, 20 atoms of F1-1 (P1), 3 k-points, 96 bands: 38 s on 16 CPU cores (AMD EPYC)
Rough PBE steps, only to start the orbitals (for HSE06's gap), in VASP at 500 eV, 20 atoms of F1-1 (P1), 14 k-points, 86 bands: 36 s on 16 CPU cores (AMD EPYC)
r²SCAN, self-consistent (for HSE06's gap), in VASP at 500 eV, 20 atoms of F1-1 (P1), 14 k-points, 86 bands: 67 s on 16 CPU cores (AMD EPYC)
r²SCAN, continued with the band edges' points (for HSE06's gap), in VASP at 500 eV, 20 atoms of F1-1 (P1), 15 k-points, 86 bands: 74 s on 16 CPU cores (AMD EPYC)
HSE06, self-consistent from converged r²SCAN orbitals (for HSE06's gap), in VASP at 500 eV, 20 atoms of F1-1 (P1), 15 k-points, 80 bands: 2147 s on 16 CPU cores (AMD EPYC)
Rough PBE steps, only to start the orbitals (for the error bar of HSE06's gap), in VASP at 500 eV, 20 atoms of F1-1 (P1), 8 k-points, 88 bands: 63 s on 16 CPU cores (Intel(R) Xeon(R) Processor)
r²SCAN, self-consistent (for the error bar of HSE06's gap), in VASP at 500 eV, 20 atoms of F1-1 (P1), 8 k-points, 88 bands: 74 s on 16 CPU cores (Intel(R) Xeon(R) Processor)
r²SCAN, continued with the band edges' points (for the error bar of HSE06's gap), in VASP at 500 eV, 20 atoms of F1-1 (P1), 10 k-points, 86 bands: 55 s on 16 CPU cores (Intel(R) Xeon(R) Processor)
HSE06, self-consistent from converged r²SCAN orbitals (for the error bar of HSE06's gap), in VASP at 500 eV, 20 atoms of F1-1 (P1), 10 k-points, 80 bands: 797 s on 16 CPU cores (Intel(R) Xeon(R) Processor)
Rough PBE steps, only to start the orbitals (for the spin–orbit change), in VASP at 500 eV, 20 atoms of F1-1 (P1), 8 k-points, 88 bands: 27 s on 16 CPU cores (AMD EPYC)
r²SCAN, self-consistent (for the spin–orbit change), in VASP at 500 eV, 20 atoms of F1-1 (P1), 8 k-points, 88 bands: 52 s on 16 CPU cores (AMD EPYC)
r²SCAN, continued with the band edges' points (for the spin–orbit change), in VASP at 500 eV, 20 atoms of F1-1 (P1), 10 k-points, 86 bands: 61 s on 16 CPU cores (AMD EPYC)
Rough PBE steps, only to start the orbitals of spinors (for the spin–orbit change), in VASP at 500 eV, 20 atoms of F1-1 (P1), 12 k-points, 172 bands: 156 s on 16 CPU cores (AMD EPYC)
r²SCAN with spin–orbit coupling, self-consistent (for the spin–orbit change), in VASP at 500 eV, 20 atoms of F1-1 (P1), 12 k-points, 172 bands: 372 s on 16 CPU cores (AMD EPYC)
r²SCAN with spin–orbit coupling, continued with the band edges' points (for the spin–orbit change), in VASP at 500 eV, 20 atoms of F1-1 (P1), 14 k-points, 172 bands: 334 s on 16 CPU cores (AMD EPYC)

Further known sources of error: the limited number of empty bands.
